# More states and competing phases in DFT: Be6Si2SeCl24

DFT here is VASP in r²SCAN+rVV10.

S3, as DFT relaxed it:
P1; a 6.130, b 11.617, c 12.107, α 73.4, β 76.8, γ 79.3
Be 0.233 0.940 0.059
Be 0.734 0.440 0.560
Be 0.565 0.609 0.393
Be 0.064 0.106 0.893
Be 0.897 0.273 0.727
Be 0.399 0.776 0.227
Si 0.220 0.454 0.047
Si 0.555 0.122 0.381
Se 0.639 0.786 0.678
Cl 0.945 0.952 0.998
Cl 0.788 0.457 0.385
Cl 0.078 0.305 0.146
Cl 0.351 0.095 0.954
Cl 0.006 0.603 0.071
Cl 0.619 0.117 0.211
Cl 0.516 0.455 0.093
Cl 0.178 0.928 0.234
Cl 0.284 0.618 0.329
Cl 0.113 0.120 0.718
Cl 0.397 0.976 0.480
Cl 0.680 0.766 0.294
Cl 0.344 0.273 0.402
Cl 0.978 0.781 0.539
Cl 0.846 0.118 0.432
Cl 0.506 0.591 0.571
Cl 0.612 0.285 0.663
Cl 0.456 0.788 0.053
Cl 0.770 0.636 0.808
Cl 0.016 0.428 0.624
Cl 0.271 0.791 0.789
Cl 0.278 0.451 0.876
Cl 0.712 0.936 0.731
Cl 0.844 0.259 0.902
Be has 4 Cl at 2.02–2.05 Å; Si has 4 Cl at 2.01–2.04 Å; Se has 4 Cl at 2.16–2.36 Å.

The relaxation of S3 on the coarser k-mesh, printed by the script:
step   energy/eV  volume/Å³  force/(eV/Å)  pressure/GPa  cycles
   1  -242.32924    798.628          0.46         0.758      11
   2   -242.3195    814.698        0.4499         0.535      11
   3  -242.37386    796.674         0.051         0.093      10
   4  -242.37405    797.602        0.0241         0.068      11

VASP's OSZICAR for S3, on the final 4×2×2 k-mesh:
       N       E                     dE             d eps       ncg     rms          rms(c)
DAV:   1    -0.242420635242E+03   -0.24242E+03   -0.56430E+00  3672   0.845E+00    0.480E+00
DAV:   2    -0.242387371402E+03    0.33264E-01   -0.17641E-01  3904   0.125E+00    0.299E+00
DAV:   3    -0.242383806071E+03    0.35653E-02   -0.83671E-02  3800   0.799E-01    0.468E-01
DAV:   4    -0.242383446134E+03    0.35994E-03   -0.12793E-02  3976   0.355E-01    0.257E-01
DAV:   5    -0.242383165092E+03    0.28104E-03   -0.28536E-03  3960   0.132E-01    0.159E-01
DAV:   6    -0.242383104347E+03    0.60745E-04   -0.33502E-04  4008   0.552E-02    0.653E-02
DAV:   7    -0.242383031619E+03    0.72728E-04   -0.13600E-04  4400   0.520E-02    0.258E-02
DAV:   8    -0.242383031449E+03    0.16949E-06   -0.12820E-04  4000   0.286E-02    0.233E-02
DAV:   9    -0.242383025334E+03    0.61157E-05   -0.11775E-05  2736   0.141E-02
   1 F= -.24238303E+03 E0= -.24238303E+03  d E =-.377547E-14

S4, as DFT relaxed it:
P1; a 6.271, b 9.440, c 14.210, α 78.4, β 88.1, γ 77.9
Be 0.424 0.470 0.896
Be 0.258 0.486 0.722
Be 0.091 0.484 0.555
Be 0.921 0.490 0.389
Be 0.746 0.510 0.220
Be 0.589 0.656 0.060
Si 0.742 0.989 0.702
Si 0.400 0.996 0.372
Se 0.817 0.050 0.003
Cl 0.501 0.658 0.924
Cl 0.467 0.302 0.004
Cl 0.104 0.535 0.842
Cl 0.572 0.432 0.768
Cl 0.648 0.814 0.667
Cl 0.910 0.059 0.146
Cl 0.062 0.940 0.736
Cl 0.008 0.202 0.924
Cl 0.198 0.647 0.602
Cl 0.152 0.322 0.674
Cl 0.773 0.531 0.513
Cl 0.238 0.436 0.433
Cl 0.305 0.822 0.337
Cl 0.683 0.165 0.593
Cl 0.223 0.051 0.485
Cl 0.563 0.038 0.819
Cl 0.851 0.664 0.280
Cl 0.818 0.334 0.330
Cl 0.429 0.558 0.177
Cl 0.890 0.515 0.090
Cl 0.543 0.867 0.078
Cl 0.352 0.167 0.257
Cl 0.044 0.851 0.984
Cl 0.721 0.946 0.407
Be has 4 Cl at 1.95–2.09 Å; Si has 4 Cl at 2.01–2.04 Å; Se has 3 Cl at 2.15–2.18 Å (and the next at 2.73).

The relaxation of S4 on the coarser k-mesh, printed by the script:
step   energy/eV  volume/Å³  force/(eV/Å)  pressure/GPa  cycles
   1  -242.27162    810.923        0.5879         0.763       9
   2  -242.25811     827.24        0.5799         0.565      10
   3  -242.31895    801.624        0.0617          0.11      11
   4  -242.32108    806.494        0.0626         0.022      11
   5   -242.3237    805.856        0.0168         0.081      10

VASP's OSZICAR for S4, on the final 4×3×2 k-mesh:
       N       E                     dE             d eps       ncg     rms          rms(c)
DAV:   1    -0.242375974940E+03   -0.24238E+03   -0.57830E+00  4288   0.855E+00    0.481E+00
DAV:   2    -0.242337121750E+03    0.38853E-01   -0.22631E-01  4584   0.144E+00    0.300E+00
DAV:   3    -0.242330349942E+03    0.67718E-02   -0.10223E-01  4456   0.933E-01    0.591E-01
DAV:   4    -0.242330633139E+03   -0.28320E-03   -0.22154E-02  4632   0.445E-01    0.305E-01
DAV:   5    -0.242330143078E+03    0.49006E-03   -0.36188E-03  4664   0.154E-01    0.187E-01
DAV:   6    -0.242330028972E+03    0.11411E-03   -0.53022E-04  4688   0.644E-02    0.730E-02
DAV:   7    -0.242329946358E+03    0.82615E-04   -0.19699E-04  4800   0.561E-02    0.355E-02
DAV:   8    -0.242329937741E+03    0.86166E-05   -0.15537E-04  4704   0.368E-02    0.280E-02
DAV:   9    -0.242329934301E+03    0.34396E-05   -0.48036E-05  4520   0.198E-02
   1 F= -.24232993E+03 E0= -.24232993E+03  d E =-.920393E-15

S5, as DFT relaxed it:
P1; a 6.043, b 11.479, c 12.194, α 75.5, β 79.6, γ 79.6
Be 0.597 0.003 0.046
Be 0.733 0.440 0.558
Be 0.560 0.611 0.397
Be 0.089 0.111 0.890
Be 0.917 0.276 0.721
Be 0.394 0.800 0.246
Si 0.237 0.459 0.048
Si 0.889 0.785 0.721
Se 0.270 0.108 0.350
Cl 0.936 0.966 0.973
Cl 0.778 0.455 0.385
Cl 0.082 0.311 0.136
Cl 0.392 0.123 0.935
Cl 0.029 0.611 0.075
Cl 0.623 0.079 0.173
Cl 0.535 0.450 0.103
Cl 0.142 0.928 0.286
Cl 0.286 0.632 0.316
Cl 0.137 0.123 0.715
Cl 0.444 0.977 0.477
Cl 0.686 0.767 0.320
Cl 0.932 0.130 0.450
Cl 0.939 0.775 0.555
Cl 0.384 0.267 0.382
Cl 0.501 0.589 0.570
Cl 0.624 0.284 0.656
Cl 0.490 0.837 0.075
Cl 0.747 0.642 0.821
Cl 0.026 0.431 0.620
Cl 0.676 0.940 0.736
Cl 0.295 0.458 0.880
Cl 0.191 0.789 0.768
Cl 0.874 0.271 0.891
Be has 4 Cl at 1.99–2.09 Å; Si has 4 Cl at 2.01–2.04 Å; Se has 3 Cl at 2.14–2.21 Å (and the next at 2.67).

The relaxation of S5 on the coarser k-mesh, printed by the script:
step   energy/eV  volume/Å³  force/(eV/Å)  pressure/GPa  cycles
   1  -242.27018    799.616        0.5002         0.775      11
   2    -242.259    815.707        0.4924         0.551      10
   3  -242.31893    795.334        0.0713         0.105      11
   4  -242.31983    797.314        0.0355         0.045      10
   5  -242.31636    797.314         0.082         0.039      11
   6  -242.30613     813.36        0.0837        -0.176      10
   7  -242.32068    796.301        0.0445         0.081      10
   8  -242.32186     797.12        0.0126         0.096      11

VASP's OSZICAR for S5, on the final 4×2×2 k-mesh:
       N       E                     dE             d eps       ncg     rms          rms(c)
DAV:   1    -0.242367929395E+03   -0.24237E+03   -0.58002E+00  3752   0.855E+00    0.481E+00
DAV:   2    -0.242328566571E+03    0.39363E-01   -0.22278E-01  3896   0.143E+00    0.301E+00
DAV:   3    -0.242322452381E+03    0.61142E-02   -0.96652E-02  3904   0.918E-01    0.588E-01
DAV:   4    -0.242322525658E+03   -0.73277E-04   -0.20738E-02  3952   0.436E-01    0.307E-01
DAV:   5    -0.242322086214E+03    0.43944E-03   -0.39432E-03  3960   0.158E-01    0.180E-01
DAV:   6    -0.242321975725E+03    0.11049E-03   -0.45982E-04  4080   0.614E-02    0.734E-02
DAV:   7    -0.242321879868E+03    0.95857E-04   -0.15882E-04  4136   0.553E-02    0.338E-02
DAV:   8    -0.242321869188E+03    0.10680E-04   -0.16740E-04  4056   0.363E-02    0.269E-02
DAV:   9    -0.242321863364E+03    0.58241E-05   -0.48323E-05  3928   0.216E-02
   1 F= -.24232186E+03 E0= -.24232186E+03  d E =-.383196E-18

S6, as DFT relaxed it:
P1; a 6.032, b 9.604, c 14.067, α 76.4, β 88.2, γ 79.4
Be 0.415 0.494 0.887
Be 0.248 0.494 0.717
Be 0.091 0.482 0.542
Be 0.642 0.366 0.466
Be 0.748 0.508 0.226
Be 0.581 0.489 0.059
Si 0.066 0.992 0.035
Si 0.404 0.982 0.368
Se 0.438 0.026 0.680
Cl 0.529 0.652 0.932
Cl 0.465 0.331 0.007
Cl 0.089 0.547 0.835
Cl 0.571 0.447 0.763
Cl 0.163 0.919 0.749
Cl 0.888 0.043 0.149
Cl 0.664 0.833 0.663
Cl 0.012 0.168 0.919
Cl 0.178 0.650 0.592
Cl 0.141 0.326 0.674
Cl 0.761 0.534 0.505
Cl 0.298 0.424 0.438
Cl 0.294 0.814 0.335
Cl 0.728 0.188 0.576
Cl 0.220 0.032 0.485
Cl 0.580 0.053 0.811
Cl 0.847 0.671 0.253
Cl 0.788 0.323 0.343
Cl 0.416 0.543 0.174
Cl 0.901 0.435 0.106
Cl 0.964 0.824 0.996
Cl 0.346 0.161 0.257
Cl 0.398 0.940 0.068
Cl 0.733 0.932 0.406
Be has 4 Cl at 1.89–2.11 Å; Si has 4 Cl at 2.01–2.06 Å; Se has 3 Cl at 2.14–2.19 Å (and the next at 2.72).

The relaxation of S6 on the coarser k-mesh, printed by the script:
step   energy/eV  volume/Å³  force/(eV/Å)  pressure/GPa  cycles
   1  -242.20254    779.549        0.4978         0.778      12
   2  -242.19121     795.24        0.4876         0.522      10
   3   -242.2445    777.248        0.0523         0.108      11
   4  -242.24544    778.679        0.0231         0.071      11

VASP's OSZICAR for S6, on the final 4×3×2 k-mesh:
       N       E                     dE             d eps       ncg     rms          rms(c)
DAV:   1    -0.242287270481E+03   -0.24229E+03   -0.55157E+00  4368   0.871E+00    0.467E+00
DAV:   2    -0.242269419595E+03    0.17851E-01   -0.34546E-01  4640   0.163E+00    0.310E+00
DAV:   3    -0.242256738242E+03    0.12681E-01   -0.56530E-02  4728   0.912E-01    0.830E-01
DAV:   4    -0.242258938285E+03   -0.22000E-02   -0.32587E-02  4696   0.490E-01    0.292E-01
DAV:   5    -0.242258322810E+03    0.61548E-03   -0.28356E-03  4696   0.149E-01    0.213E-01
DAV:   6    -0.242257967503E+03    0.35531E-03   -0.84739E-04  4696   0.758E-02    0.902E-02
DAV:   7    -0.242257805804E+03    0.16170E-03   -0.37594E-04  4824   0.641E-02    0.512E-02
DAV:   8    -0.242257768862E+03    0.36942E-04   -0.17536E-04  4976   0.511E-02    0.361E-02
DAV:   9    -0.242257767136E+03    0.17258E-05   -0.12071E-04  4744   0.285E-02    0.216E-02
DAV:  10    -0.242257762329E+03    0.48076E-05   -0.91582E-06  2760   0.918E-03
   1 F= -.24225776E+03 E0= -.24225776E+03  d E =-.169676E-12

S7, as DFT relaxed it:
P1; a 5.989, b 11.933, c 11.975, α 102.4, β 101.5, γ 102.0
Be 0.679 0.959 0.949
Be 0.713 0.436 0.440
Be 0.050 0.606 0.608
Be 0.247 0.115 0.995
Be 0.354 0.261 0.287
Be 0.367 0.778 0.777
Si 0.716 0.472 0.965
Si 0.598 0.796 0.295
Se 0.406 0.132 0.668
Cl 0.022 0.966 0.010
Cl 0.844 0.454 0.619
Cl 0.790 0.328 0.867
Cl 0.593 0.102 0.034
Cl 0.911 0.620 0.942
Cl 0.136 0.131 0.832
Cl 0.371 0.463 0.910
Cl 0.583 0.931 0.766
Cl 0.403 0.628 0.674
Cl 0.169 0.130 0.323
Cl 0.135 0.983 0.553
Cl 0.019 0.759 0.713
Cl 0.662 0.133 0.562
Cl 0.598 0.803 0.466
Cl 0.271 0.274 0.624
Cl 0.941 0.588 0.434
Cl 0.722 0.284 0.334
Cl 0.474 0.801 0.953
Cl 0.372 0.641 0.193
Cl 0.370 0.431 0.392
Cl 0.496 0.937 0.256
Cl 0.803 0.467 0.134
Cl 0.923 0.803 0.269
Cl 0.245 0.266 0.112
Be has 4 Cl at 1.90–2.11 Å; Si has 4 Cl at 2.01–2.05 Å; Se has 3 Cl at 2.14–2.17 Å (and the next at 2.78).

The relaxation of S7 on the coarser k-mesh, printed by the script:
step   energy/eV  volume/Å³  force/(eV/Å)  pressure/GPa  cycles
   1  -242.14461    791.523        0.5011         0.767      11
   2  -242.13355    807.454        0.4964          0.52      11
   3  -242.18617    790.066        0.0497         0.091      10
   4  -242.18685    790.373        0.0212         0.068      11

VASP's OSZICAR for S7, on the final 4×2×2 k-mesh:
       N       E                     dE             d eps       ncg     rms          rms(c)
DAV:   1    -0.242222347563E+03   -0.24222E+03   -0.55367E+00  3736   0.863E+00    0.472E+00
DAV:   2    -0.242200737562E+03    0.21610E-01   -0.28450E-01  3944   0.149E+00    0.307E+00
DAV:   3    -0.242190165117E+03    0.10572E-01   -0.63043E-02  3872   0.889E-01    0.691E-01
DAV:   4    -0.242192102373E+03   -0.19373E-02   -0.27366E-02  4032   0.446E-01    0.286E-01
DAV:   5    -0.242191496415E+03    0.60596E-03   -0.19945E-03  3992   0.131E-01    0.198E-01
DAV:   6    -0.242191183614E+03    0.31280E-03   -0.82721E-04  4032   0.749E-02    0.765E-02
DAV:   7    -0.242191074004E+03    0.10961E-03   -0.28965E-04  4160   0.543E-02    0.484E-02
DAV:   8    -0.242191031138E+03    0.42866E-04   -0.11982E-04  4312   0.468E-02    0.273E-02
DAV:   9    -0.242191024154E+03    0.69836E-05   -0.11105E-04  4808   0.332E-02    0.157E-02
DAV:  10    -0.242191020780E+03    0.33747E-05   -0.17056E-05  2840   0.118E-02
   1 F= -.24219102E+03 E0= -.24219102E+03  d E =-.672039E-15

S16, as DFT relaxed it:
P1; a 5.999, b 11.882, c 12.010, α 102.4, β 102.0, γ 100.3
Be 0.337 0.056 0.036
Be 0.274 0.569 0.548
Be 0.954 0.396 0.382
Be 0.766 0.011 0.879
Be 0.615 0.720 0.725
Be 0.647 0.226 0.213
Si 0.058 0.032 0.515
Si 0.513 0.708 0.183
Se 0.605 0.340 0.861
Cl 0.996 0.992 0.026
Cl 0.157 0.390 0.536
Cl 0.302 0.114 0.671
Cl 0.427 0.970 0.896
Cl 0.172 0.076 0.380
Cl 0.881 0.174 0.863
Cl 0.759 0.084 0.522
Cl 0.429 0.239 0.061
Cl 0.606 0.330 0.362
Cl 0.770 0.679 0.860
Cl 0.871 0.458 0.007
Cl 0.991 0.291 0.231
Cl 0.336 0.440 0.856
Cl 0.448 0.535 0.187
Cl 0.733 0.379 0.717
Cl 0.054 0.570 0.392
Cl 0.247 0.679 0.693
Cl 0.546 0.050 0.192
Cl 0.443 0.804 0.326
Cl 0.618 0.615 0.559
Cl 0.302 0.723 0.035
Cl 0.025 0.857 0.498
Cl 0.851 0.762 0.183
Cl 0.746 0.894 0.725
Be has 4 Cl at 1.90–2.11 Å; Si has 4 Cl at 2.01–2.04 Å; Se has 3 Cl at 2.13–2.17 Å (and the next at 2.79).

The relaxation of S16 on the coarser k-mesh, printed by the script:
step   energy/eV  volume/Å³  force/(eV/Å)  pressure/GPa  cycles
   1  -242.09643    797.237        0.4732         0.755      11
   2  -242.08504     813.28        0.4678         0.511      10
   3  -242.13765    795.434        0.0534         0.095      10
   4  -242.13851    794.996        0.0283         0.061      10

VASP's OSZICAR for S16, on the final 4×2×2 k-mesh:
       N       E                     dE             d eps       ncg     rms          rms(c)
DAV:   1    -0.242175403705E+03   -0.24218E+03   -0.55443E+00  3688   0.862E+00    0.473E+00
DAV:   2    -0.242153166530E+03    0.22237E-01   -0.28417E-01  4008   0.149E+00    0.307E+00
DAV:   3    -0.242142653688E+03    0.10513E-01   -0.63140E-02  3896   0.881E-01    0.692E-01
DAV:   4    -0.242144502295E+03   -0.18486E-02   -0.26796E-02  4080   0.442E-01    0.281E-01
DAV:   5    -0.242143909022E+03    0.59327E-03   -0.19726E-03  4024   0.129E-01    0.194E-01
DAV:   6    -0.242143604503E+03    0.30452E-03   -0.81416E-04  4024   0.738E-02    0.750E-02
DAV:   7    -0.242143498632E+03    0.10587E-03   -0.27114E-04  4136   0.526E-02    0.474E-02
DAV:   8    -0.242143456444E+03    0.42188E-04   -0.11796E-04  4224   0.462E-02    0.268E-02
DAV:   9    -0.242143450221E+03    0.62233E-05   -0.11371E-04  4808   0.332E-02    0.157E-02
DAV:  10    -0.242143447036E+03    0.31848E-05   -0.17134E-05  2848   0.117E-02
   1 F= -.24214345E+03 E0= -.24214345E+03  d E =-.500250E-24

S27, as DFT relaxed it:
P1; a 5.932, b 11.783, c 12.068, α 104.2, β 103.0, γ 95.8
Be 0.329 0.044 0.035
Be 0.182 0.565 0.568
Be 0.894 0.391 0.392
Be 0.763 0.996 0.880
Be 0.769 0.705 0.726
Be 0.609 0.219 0.218
Si 0.268 0.034 0.531
Si 0.342 0.702 0.203
Se 0.551 0.331 0.868
Cl 0.996 0.979 0.028
Cl 0.101 0.383 0.547
Cl 0.185 0.138 0.674
Cl 0.424 0.957 0.892
Cl 0.068 0.057 0.382
Cl 0.842 0.162 0.869
Cl 0.608 0.082 0.540
Cl 0.389 0.229 0.063
Cl 0.551 0.321 0.367
Cl 0.727 0.673 0.867
Cl 0.808 0.446 0.018
Cl 0.948 0.286 0.241
Cl 0.277 0.440 0.865
Cl 0.349 0.529 0.199
Cl 0.680 0.370 0.728
Cl 0.965 0.565 0.408
Cl 0.524 0.608 0.568
Cl 0.538 0.042 0.194
Cl 0.583 0.803 0.350
Cl 0.105 0.664 0.708
Cl 0.418 0.732 0.058
Cl 0.196 0.865 0.537
Cl 0.019 0.740 0.207
Cl 0.788 0.883 0.727
Be has 4 Cl at 1.90–2.14 Å; Si has 4 Cl at 2.01–2.05 Å; Se has 3 Cl at 2.14–2.17 Å (and the next at 2.77).

The relaxation of S27 on the coarser k-mesh, printed by the script:
step   energy/eV  volume/Å³  force/(eV/Å)  pressure/GPa  cycles
   1  -242.08977    786.414        0.4862         0.774      11
   2  -242.07826     802.24         0.483         0.513      11
   3  -242.13154    784.981        0.0502         0.094      10
   4  -242.13195    785.797        0.0295         0.056      11

VASP's OSZICAR for S27, on the final 4×2×2 k-mesh:
       N       E                     dE             d eps       ncg     rms          rms(c)
DAV:   1    -0.242171509962E+03   -0.24217E+03   -0.55546E+00  3712   0.864E+00    0.472E+00
DAV:   2    -0.242149210546E+03    0.22299E-01   -0.28018E-01  3952   0.148E+00    0.306E+00
DAV:   3    -0.242138674436E+03    0.10536E-01   -0.63043E-02  3872   0.889E-01    0.675E-01
DAV:   4    -0.242140512725E+03   -0.18383E-02   -0.27118E-02  4024   0.445E-01    0.283E-01
DAV:   5    -0.242139918794E+03    0.59393E-03   -0.20326E-03  4032   0.131E-01    0.196E-01
DAV:   6    -0.242139611533E+03    0.30726E-03   -0.78341E-04  4048   0.730E-02    0.780E-02
DAV:   7    -0.242139497702E+03    0.11383E-03   -0.28591E-04  4120   0.549E-02    0.480E-02
DAV:   8    -0.242139454448E+03    0.43254E-04   -0.13065E-04  4288   0.482E-02    0.273E-02
DAV:   9    -0.242139450223E+03    0.42252E-05   -0.12180E-04  4616   0.325E-02    0.177E-02
DAV:  10    -0.242139446499E+03    0.37245E-05   -0.14588E-05  2640   0.106E-02
   1 F= -.24213945E+03 E0= -.24213945E+03  d E =-.983499E-11

S29, as DFT relaxed it:
P1; a 5.933, b 11.867, c 11.981, α 103.4, β 102.0, γ 98.5
Be 0.371 0.055 0.034
Be 0.223 0.580 0.568
Be 0.939 0.404 0.391
Be 0.806 0.008 0.879
Be 0.807 0.719 0.727
Be 0.655 0.230 0.217
Si 0.303 0.046 0.528
Si 0.566 0.708 0.192
Se 0.617 0.341 0.866
Cl 0.033 0.992 0.028
Cl 0.137 0.398 0.548
Cl 0.230 0.154 0.670
Cl 0.463 0.968 0.891
Cl 0.110 0.067 0.378
Cl 0.897 0.173 0.867
Cl 0.648 0.092 0.536
Cl 0.443 0.239 0.061
Cl 0.593 0.330 0.365
Cl 0.753 0.687 0.868
Cl 0.884 0.457 0.013
Cl 0.998 0.302 0.242
Cl 0.347 0.446 0.866
Cl 0.458 0.537 0.192
Cl 0.747 0.383 0.723
Cl 0.018 0.578 0.406
Cl 0.141 0.677 0.708
Cl 0.577 0.053 0.193
Cl 0.540 0.813 0.346
Cl 0.567 0.623 0.567
Cl 0.356 0.739 0.052
Cl 0.214 0.880 0.539
Cl 0.905 0.740 0.185
Cl 0.831 0.896 0.727
Be has 4 Cl at 1.90–2.16 Å; Si has 4 Cl at 2.01–2.04 Å; Se has 3 Cl at 2.14–2.17 Å (and the next at 2.77).

The relaxation of S29 on the coarser k-mesh, printed by the script:
step   energy/eV  volume/Å³  force/(eV/Å)  pressure/GPa  cycles
   1   -242.0847     787.16        0.4929         0.769      12
   2  -242.07201    802.999         0.483         0.517      10
   3  -242.12751    784.435        0.0589         0.097      11
   4  -242.12826    785.609        0.0188         0.074      11

VASP's OSZICAR for S29, on the final 4×2×2 k-mesh:
       N       E                     dE             d eps       ncg     rms          rms(c)
DAV:   1    -0.242167698432E+03   -0.24217E+03   -0.55517E+00  3696   0.864E+00    0.472E+00
DAV:   2    -0.242145284354E+03    0.22414E-01   -0.28048E-01  3976   0.148E+00    0.306E+00
DAV:   3    -0.242134773609E+03    0.10511E-01   -0.63197E-02  3896   0.894E-01    0.680E-01
DAV:   4    -0.242136678072E+03   -0.19045E-02   -0.27680E-02  4064   0.448E-01    0.286E-01
DAV:   5    -0.242136074619E+03    0.60345E-03   -0.20512E-03  3984   0.132E-01    0.198E-01
DAV:   6    -0.242135766418E+03    0.30820E-03   -0.80017E-04  4048   0.735E-02    0.787E-02
DAV:   7    -0.242135652564E+03    0.11385E-03   -0.29034E-04  4160   0.547E-02    0.483E-02
DAV:   8    -0.242135609000E+03    0.43564E-04   -0.12702E-04  4296   0.482E-02    0.273E-02
DAV:   9    -0.242135604569E+03    0.44308E-05   -0.12272E-04  4664   0.328E-02    0.176E-02
DAV:  10    -0.242135601007E+03    0.35616E-05   -0.15400E-05  2632   0.108E-02
   1 F= -.24213560E+03 E0= -.24213560E+03  d E =-.198459E-16

S35, as DFT relaxed it:
C2; a 11.564, b 15.550, c 10.509, α 90.0, β 119.1, γ 90.0
Be 2b 0.500 0.210 0.500
Be 2b 0.500 0.378 0.500
Be 2b 0.500 0.876 0.500
Be 2b 0.500 0.044 0.500
Be 2b 0.500 0.544 0.500
Be 2b 0.500 0.710 0.500
Si 2a 0.500 0.066 0.000
Si 2a 0.500 0.709 0.000
Se 2a 0.500 0.339 0.000
Cl 4c 0.611 0.127 0.663
Cl 4c 0.887 0.961 0.339
Cl 4c 0.609 0.293 0.453
Cl 4c 0.110 0.930 0.174
Cl 4c 0.617 0.143 0.172
Cl 4c 0.381 0.633 0.041
Cl 4c 0.610 0.793 0.663
Cl 4c 0.610 0.960 0.455
Cl 4c 0.386 0.991 0.050
Cl 4c 0.330 0.321 0.058
Cl 4c 0.608 0.627 0.450
Cl 4c 0.608 0.784 0.175
Be has 4 Cl at 2.02–2.04 Å; Si has 4 Cl at 2.01–2.03 Å; Se has 4 Cl at 2.16–2.34 Å.

The relaxation of S35 on the coarser k-mesh, printed by the script:
step   energy/eV  volume/Å³  force/(eV/Å)  pressure/GPa  cycles
   1  -242.10056    829.642        0.4563         0.712      11
   2  -242.08931    846.336        0.4473         0.529       9
   3  -242.14617    824.498        0.0522         0.089      10
   4  -242.14663    825.423        0.0158         0.065      10

VASP's OSZICAR for S35, on the final 3×3×3 k-mesh:
       N       E                     dE             d eps       ncg     rms          rms(c)
DAV:   1    -0.242189787242E+03   -0.24219E+03   -0.56868E+00  3064   0.842E+00    0.480E+00
DAV:   2    -0.242150327642E+03    0.39460E-01   -0.17845E-01  3272   0.124E+00    0.300E+00
DAV:   3    -0.242147625676E+03    0.27020E-02   -0.80321E-02  3192   0.764E-01    0.456E-01
DAV:   4    -0.242146997958E+03    0.62772E-03   -0.10001E-02  3336   0.331E-01    0.236E-01
DAV:   5    -0.242146851055E+03    0.14690E-03   -0.29715E-03  3320   0.133E-01    0.142E-01
DAV:   6    -0.242146792695E+03    0.58360E-04   -0.24037E-04  3408   0.495E-02    0.665E-02
DAV:   7    -0.242146710131E+03    0.82565E-04   -0.10082E-04  3624   0.524E-02    0.215E-02
DAV:   8    -0.242146711607E+03   -0.14759E-05   -0.12914E-04  3304   0.263E-02    0.185E-02
DAV:   9    -0.242146705830E+03    0.57773E-05   -0.59056E-06  2280   0.113E-02
   1 F= -.24214671E+03 E0= -.24214671E+03  d E =-.759553E-13

S89, as DFT relaxed it:
P1; a 9.260, b 9.262, c 12.395, α 107.6, β 99.4, γ 112.1
Be 0.537 0.521 0.566
Be 0.279 0.263 0.566
Be 0.286 0.919 0.605
Be 0.921 0.554 0.606
Be 0.899 0.162 0.573
Be 0.646 0.909 0.573
Si 0.646 0.615 0.026
Si 0.296 0.992 0.055
Se 0.998 0.513 0.277
Cl 0.400 0.506 0.991
Cl 0.713 0.449 0.929
Cl 0.719 0.825 0.990
Cl 0.421 0.269 0.456
Cl 0.755 0.684 0.203
Cl 0.369 0.520 0.655
Cl 0.755 0.600 0.686
Cl 0.565 0.661 0.465
Cl 0.205 0.153 0.125
Cl 0.108 0.760 0.953
Cl 0.427 0.080 0.954
Cl 0.222 0.843 0.431
Cl 0.442 0.977 0.186
Cl 0.128 0.781 0.675
Cl 0.512 0.937 0.684
Cl 0.320 0.166 0.686
Cl 0.822 0.443 0.431
Cl 0.807 0.264 0.148
Cl 0.118 0.575 0.148
Cl 0.660 0.045 0.471
Cl 0.158 0.431 0.355
Cl 0.887 0.020 0.673
Cl 0.038 0.135 0.465
Cl 0.980 0.406 0.684
Be has 4 Cl at 1.97–2.08 Å; Si has 4 Cl at 2.02–2.04 Å; Se has 3 Cl at 2.12–2.18 Å (and the next at 2.78).

The relaxation of S89 on the coarser k-mesh, printed by the script:
step   energy/eV  volume/Å³  force/(eV/Å)  pressure/GPa  cycles
   1  -241.89721    887.152        0.5679         0.732      12
   2  -241.89535    904.996        0.5604         0.539      12
   3  -241.93948    892.461        0.0537         0.084      12
   4  -241.94021     891.22        0.0231         0.062      10

VASP's OSZICAR for S89, on the final 3×3×2 k-mesh:
       N       E                     dE             d eps       ncg     rms          rms(c)
DAV:   1    -0.241975833947E+03   -0.24198E+03   -0.57562E+00  3088   0.870E+00    0.471E+00
DAV:   2    -0.241950515122E+03    0.25319E-01   -0.35434E-01  3256   0.169E+00    0.306E+00
DAV:   3    -0.241942137661E+03    0.83775E-02   -0.81727E-02  3280   0.931E-01    0.704E-01
DAV:   4    -0.241942796301E+03   -0.65864E-03   -0.25198E-02  3328   0.472E-01    0.307E-01
DAV:   5    -0.241942196237E+03    0.60006E-03   -0.37879E-03  3256   0.163E-01    0.187E-01
DAV:   6    -0.241941840522E+03    0.35571E-03   -0.44019E-04  3464   0.698E-02    0.800E-02
DAV:   7    -0.241941556358E+03    0.28416E-03   -0.23442E-04  3416   0.798E-02    0.449E-02
DAV:   8    -0.241941491391E+03    0.64966E-04   -0.32122E-04  3480   0.605E-02    0.347E-02
DAV:   9    -0.241941475569E+03    0.15822E-04   -0.20391E-04  3984   0.459E-02    0.278E-02
DAV:  10    -0.241941461839E+03    0.13730E-04   -0.31142E-05  3056   0.197E-02    0.187E-02
DAV:  11    -0.241941458189E+03    0.36497E-05   -0.79989E-06  2248   0.133E-02
   1 F= -.24194146E+03 E0= -.24194146E+03  d E =-.315417E-23

S133, as DFT relaxed it:
P1; a 6.093, b 11.706, c 11.968, α 69.1, β 81.5, γ 79.1
Be 0.658 0.135 0.023
Be 0.741 0.428 0.556
Be 0.546 0.615 0.379
Be 0.188 0.019 0.951
Be 0.917 0.253 0.747
Be 0.353 0.815 0.211
Si 0.197 0.481 0.052
Si 0.885 0.785 0.710
Se 0.276 0.110 0.346
Cl 0.866 0.982 0.014
Cl 0.762 0.458 0.377
Cl 0.042 0.332 0.153
Cl 0.335 0.149 0.980
Cl 0.986 0.633 0.061
Cl 0.648 0.147 0.186
Cl 0.490 0.475 0.114
Cl 0.149 0.947 0.255
Cl 0.251 0.644 0.309
Cl 0.150 0.098 0.766
Cl 0.464 0.951 0.464
Cl 0.665 0.773 0.274
Cl 0.951 0.105 0.453
Cl 0.940 0.779 0.541
Cl 0.376 0.247 0.408
Cl 0.520 0.581 0.561
Cl 0.646 0.261 0.658
Cl 0.379 0.850 0.025
Cl 0.737 0.638 0.814
Cl 0.035 0.409 0.627
Cl 0.677 0.940 0.717
Cl 0.260 0.474 0.884
Cl 0.182 0.790 0.762
Cl 0.799 0.284 0.903
Be has 4 Cl at 1.97–2.10 Å; Si has 4 Cl at 2.01–2.04 Å; Se has 3 Cl at 2.14–2.20 Å (and the next at 2.74).

The relaxation of S133 on the coarser k-mesh, printed by the script:
step   energy/eV  volume/Å³  force/(eV/Å)  pressure/GPa  cycles
   1  -242.00164    783.551        0.5139         0.821      11
   2  -241.99274    799.312        0.5066         0.579      10
   3  -242.05149     778.53         0.064         0.149      11
   4  -242.05357    779.981        0.0167          0.07      12

VASP's OSZICAR for S133, on the final 4×2×2 k-mesh:
       N       E                     dE             d eps       ncg     rms          rms(c)
DAV:   1    -0.242115141421E+03   -0.24212E+03   -0.58217E+00  3696   0.861E+00    0.479E+00
DAV:   2    -0.242076472195E+03    0.38669E-01   -0.22756E-01  3904   0.144E+00    0.301E+00
DAV:   3    -0.242069816808E+03    0.66554E-02   -0.96532E-02  3912   0.916E-01    0.585E-01
DAV:   4    -0.242069764514E+03    0.52294E-04   -0.20176E-02  3920   0.438E-01    0.304E-01
DAV:   5    -0.242069317764E+03    0.44675E-03   -0.40354E-03  3976   0.162E-01    0.174E-01
DAV:   6    -0.242069192684E+03    0.12508E-03   -0.42073E-04  4056   0.614E-02    0.718E-02
DAV:   7    -0.242069080761E+03    0.11192E-03   -0.14540E-04  4216   0.587E-02    0.324E-02
DAV:   8    -0.242069069424E+03    0.11337E-04   -0.18677E-04  4040   0.376E-02    0.271E-02
DAV:   9    -0.242069062360E+03    0.70642E-05   -0.49766E-05  3984   0.217E-02
   1 F= -.24206906E+03 E0= -.24206906E+03  d E =-.199241E-18
